# Optical properties: Sn4B6Pb5O18, polymorph S98

The nominal charges in Sn4B6Pb5O18 are Sn +2, B +3, Pb +2 and O -2.

Optical properties of Sn4B6Pb5O18 in polymorph S98
Structure: S98 (P1), 33 atoms
Method: independent electrons in r²SCAN+rVV10, shifted by 0.59 eV to HSE06's gap
Left out: excitons, local fields (not in the ±; a field response has them), transitions that need a phonon, spin–orbit coupling in the spectrum, bands over 24 eV up


VASP, static dielectric tensor before the shift
     E(ev)        X           Y           Z          XY          YZ          ZX
    0.000000    4.446874    3.939325    4.744676    0.045879    0.083801   -0.055056

VASP, HSE06's levels at the band edges (eV)
 k-point     4 :       0.0000    0.5000    0.0000
  band No.  band energies     occupation
    130       1.2830      2.00000
    131       2.1385      2.00000
    132       5.4358      0.00000
    133       5.8803      0.00000
 k-point    12 :       0.5000    0.5000    0.5000
  band No.  band energies     occupation
    130       0.9619      2.00000
    131       1.4887      2.00000
    132       4.8489      0.00000
    133       5.2329      0.00000

Direct transitions in r²SCAN+rVV10, with oscillator strengths f along x, y, z
lowest: 2.697 eV at (-0.167, 0.25, 0), (O p 51%, Sn s 18%, Sn p 14% and Pb s 10%) → (Pb p 27%, O p 26% and Sn p 23%), f = 0.0631, 0.0147, 0.0088

First and highest prominent peaks of the mean ε₂ below 13 eV
4.24 eV: 3.23, O p → Pb p 14% and O p → Sn p 13%
6.10 eV: 4.31, O p → Pb p 23% and O p → O p 16%
7.92 eV: 4.04, O p → Pb p 28% and O p → O p 18%

Colour of daylight after 10 µm (CIELAB)
after the shift: L* 100, a* 0, b* 0
with no shift: L* 100, a* -21, b* 47

Values (± is the change between k-meshes, and at least the last digit)
Gap in r²SCAN+rVV10 (eV): 2.12
Gap in HSE06 (eV): 2.71 ± 0.02
Least direct gap after the shift (eV): 3.29 ± 0.02
Gap in HSE06 with r²SCAN's spin–orbit change (eV): 2.56 ± 0.02
Mean electronic permittivity after the shift: 4.09 ± 0.01
Most that the missing bands could add to it, by the sum rule: 0.60
Mean permittivity with no shift: 4.38
Mean index at 589 nm: 2.119 ± 0.005
Birefringence at 589 nm without local fields: 0.237 ± 0.004
Abbe number: 13 ± 1
Energy at which absorption first reaches 1 per µm (eV): 3.33 ± 0.03
Absorption 0.5 eV above the least direct gap (1/µm): 21.5 ± 5.8
Exciton's radius in the hydrogen model (Å): 2.9 (under the model's least radius, 8; binding: no value)
Ideal solar efficiency of a 500 nm film (%): 1.6 ± 0.1
Solar limit of a perfect absorber with the same gap (%): 8.6 ± 0.3



Wall time and hardware
Rough PBE steps, only to start the orbitals (for the spectrum), in VASP at 600 eV, 33 atoms of S98 (P1), 12 k-points, 161 bands: 340 s on 16 CPU cores (Intel(R) Xeon(R) Processor @ 2.80GHz)
r²SCAN+rVV10, self-consistent (for the spectrum), in VASP at 600 eV, 33 atoms of S98 (P1), 12 k-points, 161 bands: 502 s on 16 CPU cores (Intel(R) Xeon(R) Processor @ 2.80GHz)
r²SCAN+rVV10, dielectric function at the held density (for the spectrum), in VASP at 600 eV, 33 atoms of S98 (P1), 7 k-points, 288 bands: 335 s on 16 CPU cores (Intel(R) Xeon(R) Processor @ 2.80GHz)
r²SCAN+rVV10, dielectric function at the held density (for the spectrum), in VASP at 600 eV, 33 atoms of S98 (P1), 28 k-points, 288 bands: 1071 s on 16 CPU cores (Intel(R) Xeon(R) Processor @ 2.80GHz)
r²SCAN+rVV10, dipoles at single k-points at the held density (for the spectrum), in VASP at 600 eV, 33 atoms of S98 (P1), 4 k-points, 176 bands: 243 s on 16 CPU cores (Intel(R) Xeon(R) Processor @ 2.80GHz)
Rough PBE steps, only to start the orbitals (for HSE06's gap), in VASP at 500 eV, 33 atoms of S98 (P1), 12 k-points, 161 bands: 157 s on 16 CPU cores (Intel(R) Xeon(R) Processor @ 2.80GHz)
r²SCAN, self-consistent (for HSE06's gap), in VASP at 500 eV, 33 atoms of S98 (P1), 12 k-points, 161 bands: 218 s on 16 CPU cores (Intel(R) Xeon(R) Processor @ 2.80GHz)
r²SCAN, continued with the band edges' points (for HSE06's gap), in VASP at 500 eV, 33 atoms of S98 (P1), 14 k-points, 161 bands: 282 s on 16 CPU cores (Intel(R) Xeon(R) Processor @ 2.80GHz)
HSE06, self-consistent from converged r²SCAN orbitals (for HSE06's gap), in VASP at 500 eV, 33 atoms of S98 (P1), 14 k-points, 152 bands: 7487 s on 16 CPU cores (Intel(R) Xeon(R) Processor @ 2.80GHz)
Rough PBE steps, only to start the orbitals (for the error bar of HSE06's gap), in VASP at 500 eV, 33 atoms of S98 (P1), 4 k-points, 164 bands: 74 s on 16 CPU cores (AMD EPYC)
r²SCAN, self-consistent (for the error bar of HSE06's gap), in VASP at 500 eV, 33 atoms of S98 (P1), 4 k-points, 164 bands: 99 s on 16 CPU cores (AMD EPYC)
r²SCAN, continued with the band edges' points (for the error bar of HSE06's gap), in VASP at 500 eV, 33 atoms of S98 (P1), 6 k-points, 162 bands: 133 s on 16 CPU cores (AMD EPYC)
HSE06, self-consistent from converged r²SCAN orbitals (for the error bar of HSE06's gap), in VASP at 500 eV, 33 atoms of S98 (P1), 6 k-points, 152 bands: 1654 s on 16 CPU cores (AMD EPYC)
Rough PBE steps, only to start the orbitals (for the spin–orbit change), in VASP at 500 eV, 33 atoms of S98 (P1), 4 k-points, 164 bands: 77 s on 16 CPU cores (AMD EPYC)
r²SCAN, self-consistent (for the spin–orbit change), in VASP at 500 eV, 33 atoms of S98 (P1), 4 k-points, 164 bands: 93 s on 16 CPU cores (AMD EPYC)
r²SCAN, continued with the band edges' points (for the spin–orbit change), in VASP at 500 eV, 33 atoms of S98 (P1), 6 k-points, 162 bands: 129 s on 16 CPU cores (AMD EPYC)
Rough PBE steps, only to start the orbitals of spinors (for the spin–orbit change), in VASP at 500 eV, 33 atoms of S98 (P1), 6 k-points, 324 bands: 447 s on 16 CPU cores (AMD EPYC)
r²SCAN with spin–orbit coupling, self-consistent (for the spin–orbit change), in VASP at 500 eV, 33 atoms of S98 (P1), 6 k-points, 324 bands: 601 s on 16 CPU cores (AMD EPYC)
r²SCAN with spin–orbit coupling, continued with the band edges' points (for the spin–orbit change), in VASP at 500 eV, 33 atoms of S98 (P1), 8 k-points, 322 bands: 621 s on 16 CPU cores (AMD EPYC)

Further known sources of error: the limited number of empty bands.
